# A shear to the peak of the stress for F1-1: USb3Ir2

Its self-consistent runs, the preliminary ones and those for corrections included. Energies and band edges depend on the cutoff and k-points, and different programs and functionals share no zero. More runs aren't shown, and the results use them
| Program | Functional | Cutoff (eV) | Cell | Å³/atom | k-points | Energy (eV) | Pressure (GPa) | Largest force (eV/Å) |
| --- | --- | --- | --- | --- | --- | --- | --- | --- |
| Our DFT code | r2scan+rvv10 (spin) | 500 | U4Ir8Sb12 | 21.881 | 10 | −229927.97178 | −0.532 | 0.1389 |
| Our DFT code | r2scan+rvv10 (spin) | 500 | U4Ir8Sb12 | 22.034 | 76 | −229927.91738 | −1.290 | 0.0022 |
| Our DFT code | r2scan+rvv10 (spin) | 500 | U4Ir8Sb12 | 22.034 | 76 | −229927.92462 | −1.302 | 0.0020 |
| Our DFT code | r2scan+rvv10 (spin) | 500 | U4Ir8Sb12 | 22.034 | 76 | −229927.92399 | −1.245 | 0.0011 |
| Our DFT code | r2scan+rvv10 (spin) | 500 | U4Ir8Sb12 | 21.880 | 76 | −229926.89743 | 0.190 | 0.0055 |
| Our DFT code | r2scan+rvv10 (spin) | 500 | U4Ir8Sb12 | 21.911 | 76 | −229926.89715 | −0.009 | 0.0092 |
| Our DFT code | r2scan+rvv10 (spin) | 500 | U4Ir8Sb12 | 21.978 | 76 | −229925.66037 | 0.155 | 0.0014 |
| Our DFT code | r2scan+rvv10 (spin) | 500 | U4Ir8Sb12 | 22.002 | 76 | −229925.66101 | −0.000 | 0.0119 |
| Our DFT code | r2scan+rvv10 (spin) | 500 | U4Ir8Sb12 | 22.091 | 76 | −229924.16429 | 0.125 | 0.0055 |
| Our DFT code | r2scan+rvv10 (spin) | 500 | U4Ir8Sb12 | 22.106 | 76 | −229924.15785 | 0.009 | 0.0073 |
| Our DFT code | r2scan+rvv10 (spin) | 500 | U4Ir8Sb12 | 22.106 | 76 | −229924.15530 | −0.005 | 0.0067 |
| Our DFT code | r2scan+rvv10 (spin) | 500 | U4Ir8Sb12 | 22.207 | 76 | −229922.49247 | 0.135 | 0.0104 |
| Our DFT code | r2scan+rvv10 (spin) | 500 | U4Ir8Sb12 | 22.227 | 76 | −229923.02230 | 1.882 | 0.0076 |
| Our DFT code | r2scan+rvv10 (spin) | 500 | U4Ir8Sb12 | 22.810 | 76 | −229923.06018 | −1.127 | 0.0083 |
| Our DFT code | r2scan+rvv10 (spin) | 500 | U4Ir8Sb12 | 22.604 | 76 | −229923.14406 | −0.095 | 0.0084 |
| Our DFT code | r2scan+rvv10 (spin) | 500 | U4Ir8Sb12 | 22.585 | 76 | −229923.14730 | 0.002 | 0.0065 |
| Our DFT code | r2scan+rvv10 (spin) | 500 | U4Ir8Sb12 | 22.054 | 76 | −229924.94411 | 0.022 | 0.0046 |
| Our DFT code | r2scan+rvv10 (spin) | 500 | U4Ir8Sb12 | 22.157 | 76 | −229923.33110 | 0.024 | 0.0057 |
| Our DFT code | r2scan+rvv10 (spin) | 500 | U4Ir8Sb12 | 22.182 | 76 | −229923.28991 | 1.756 | 0.0097 |
| Our DFT code | r2scan+rvv10 (spin) | 500 | U4Ir8Sb12 | 22.457 | 76 | −229923.40055 | 0.220 | 0.0122 |
| Our DFT code | r2scan+rvv10 (spin) | 500 | U4Ir8Sb12 | 22.500 | 76 | −229923.40473 | −0.008 | 0.0061 |
